# More states and competing phases in DFT: K2Ti3Al4SN8

DFT here is VASP in r²SCAN+rVV10.

N, as DFT relaxed it:
P42/mnm; a 3.963, b 3.963, c 5.140, α 90.0, β 90.0, γ 90.0
N 4f 0.902 0.902 0.000
N–N contacts of 1.10 Å.

The relaxation of N on the coarser k-mesh, printed by the script:
step  energy/eV  volume/Å³  force/(eV/Å)  pressure/GPa  cycles
   1  -36.09055     89.163        0.7985          0.74       8
   2   -36.0929     87.388        0.8177         0.817       9
   3  -36.09998     82.655        0.3877         0.419       8
   4  -36.10111     82.069        0.0048        -0.115       8
   5  -36.10132     81.142        0.0217        -0.126       8
   6  -36.10168     80.093        0.0029        -0.033       7
   7  -36.10164     80.718        0.0047        -0.097       9

VASP's OSZICAR for N, on the final 8×8×7 k-mesh:
       N       E                     dE             d eps       ncg     rms          rms(c)
DAV:   1    -0.361053631932E+02   -0.36105E+02   -0.62533E-01  2880   0.129E+01    0.654E-01
DAV:   2    -0.361016075842E+02    0.37556E-02   -0.13183E-02  3856   0.107E+00    0.344E-01
DAV:   3    -0.361016013584E+02    0.62258E-05   -0.34395E-03  4232   0.624E-01    0.723E-02
DAV:   4    -0.361016443122E+02   -0.42954E-04   -0.12937E-04  4576   0.113E-01    0.242E-02
DAV:   5    -0.361016557763E+02   -0.11464E-04   -0.96922E-06  3792   0.270E-02    0.373E-03
DAV:   6    -0.361016569984E+02   -0.12221E-05   -0.75123E-07  3240   0.107E-02    0.120E-03
DAV:   7    -0.361016577201E+02   -0.72174E-06   -0.36363E-07  3216   0.700E-03
   1 F= -.36101658E+02 E0= -.36101658E+02  d E =-.258984E-11

K3AlS3, as DFT relaxed it:
C2/m; a 8.390, b 12.731, c 7.449, α 90.0, β 102.2, γ 90.0
K 4i 0.611 0.000 0.357
K 4h 0.500 0.320 0.500
K 4g 0.500 0.247 0.000
Al 4i 0.834 0.000 0.853
S 4i 0.896 0.000 0.170
S 8j 0.707 0.856 0.728
K has 5 or 6 S at 3.01–3.63 Å; Al has 4 S at 2.22–2.31 Å.

The relaxation of K3AlS3 on the coarser k-mesh, printed by the script:
step   energy/eV  volume/Å³  force/(eV/Å)  pressure/GPa  cycles
   1  -130.25665    400.902         0.051        -0.634      11
   2  -130.27972    392.934        0.0519        -0.167      12
   3  -130.28792    388.854        0.0083         0.064      11

VASP's OSZICAR for K3AlS3, on the final 3×4×4 k-mesh:
       N       E                     dE             d eps       ncg     rms          rms(c)
DAV:   1    -0.130309483744E+03   -0.13031E+03   -0.27520E+00  2688   0.855E+00    0.338E+00
DAV:   2    -0.130291802907E+03    0.17681E-01   -0.22800E-01  3928   0.349E+00    0.229E+00
DAV:   3    -0.130285938107E+03    0.58648E-02   -0.46561E-02  3464   0.808E-01    0.130E+00
DAV:   4    -0.130288436024E+03   -0.24979E-02   -0.15326E-02  3760   0.456E-01    0.439E-01
DAV:   5    -0.130287977166E+03    0.45886E-03   -0.13391E-03  3576   0.173E-01    0.177E-01
DAV:   6    -0.130287978062E+03   -0.89610E-06   -0.72096E-04  3408   0.922E-02    0.715E-02
DAV:   7    -0.130287991876E+03   -0.13814E-04   -0.46275E-05  2720   0.333E-02    0.309E-02
DAV:   8    -0.130287997485E+03   -0.56084E-05   -0.79791E-06  2208   0.143E-02    0.198E-02
DAV:   9    -0.130288004992E+03   -0.75075E-05   -0.20814E-06  1768   0.120E-02    0.415E-03
DAV:  10    -0.130288004379E+03    0.61317E-06   -0.91828E-07  1768   0.120E-02
   1 F= -.13028800E+03 E0= -.13028800E+03  d E =-.427244E-27
